# Phonons of AgAsO3 in DFT: TlAgAs3AuO9

Calculated with VASP (r²SCAN+rVV10) and phonopy.

## The displacements

| Run | Atom | Displacement (Å) | Energy above the undisplaced cell (meV) | Restoring force over displacement (eV/Å²) | Electronic steps |
| --- | --- | --- | --- | --- | --- |
| 1 | O 1 | −0.0052 −0.0150 0.0121 | 4.83 | 21.319 | 13 |
| 2 | O 1 | −0.0104 0.0120 0.0121 | 1.93 | 6.889 | 13 |
| 3 | O 1 | −0.0156 −0.0030 −0.0121 | 4.43 | 20.316 | 12 |
| 4 | As 43 | −0.0052 −0.0150 0.0121 | 7.28 | 33.537 | 13 |
| 5 | Ag 57 | −0.0052 −0.0150 0.0121 | 1.22 | 3.939 | 13 |
| 6 | O 1 | 0.0052 0.0150 −0.0121 | 4.92 | 22.763 | 13 |
| 7 | O 1 | 0.0104 −0.0120 −0.0121 | 1.76 | 6.878 | 13 |
| 8 | O 1 | 0.0156 0.0030 0.0121 | 4.32 | 18.863 | 13 |
| 9 | As 43 | 0.0052 0.0150 −0.0121 | 6.99 | 33.533 | 12 |
| 10 | Ag 57 | 0.0052 0.0150 −0.0121 | 1.26 | 3.835 | 13 |

## The run that the report quotes

```
DAV:   7    -0.777461132159E+03   -0.15421E-02   -0.15035E-02  9944   0.452E-01    0.287E-02
DAV:   8    -0.777461424268E+03   -0.29211E-03   -0.34007E-03  8312   0.362E-01    0.124E-02
DAV:   9    -0.777461720800E+03   -0.29653E-03   -0.29932E-03 10680   0.145E-01    0.844E-03
DAV:  10    -0.777461759096E+03   -0.38296E-04   -0.29207E-04  6952   0.554E-02    0.528E-03
DAV:  11    -0.777461764082E+03   -0.49860E-05   -0.30324E-05  4944   0.592E-02    0.232E-03
DAV:  12    -0.777461768161E+03   -0.40795E-05   -0.54640E-05  6048   0.195E-02    0.153E-03
DAV:  13    -0.777461769257E+03   -0.10964E-05   -0.14345E-05  4856   0.148E-02
   1 F= -.77746177E+03 E0= -.77746177E+03  d E =-.957160E-59
```

```
  FREE ENERGIE OF THE ION-ELECTRON SYSTEM (eV)
  ---------------------------------------------------
  free  energy   TOTEN  =      -777.46176926 eV

  energy  without entropy=     -777.46176926  energy(sigma->0) =     -777.46176926
 POSITION                                       TOTAL-FORCE (eV/Angst)
 -----------------------------------------------------------------------------------
     -3.39597     -2.62050      1.03920         0.011390      0.011481      0.010651
     -5.84175      1.61570      1.03920         0.004169      0.001231     -0.001794
    -10.73330     -1.20843      6.73123        -0.046709     -0.134507      0.133768
    -10.73330     -6.85671      1.03920         0.007213     -0.001117     -0.000382
     -5.84175     -1.20843      6.73123        -0.002856     -0.004141      0.003246
     -8.28752     -2.62050      1.03920        -0.002430     -0.003979      0.000032
    -10.73330      1.61570      1.03920         0.005298      0.004752     -0.004402
     -9.21166     -4.25125     -1.03920         0.004501     -0.002058      0.004395
     -4.32011      1.39703      4.65284         0.004457      0.000988      0.001313
     -4.32011     -7.07538      4.65284         0.007006      0.004645     -0.002850
     -6.76589     -0.01504     -1.03920         0.005055      0.009060     -0.001670
    -11.65744     -2.83918      4.65284         0.010588      0.013487      0.015301
     -6.76589     -2.83918      4.65284         0.003266     -0.000711      0.006552
     -9.21166      1.39703      4.65284        -0.048079     -0.086115      0.098758
     -3.96741     -1.19339      4.65284        -0.001125     -0.005411      0.001373
     -6.41318      3.04281      4.65284         0.009363     -0.000663      0.000640
     -6.41318     -5.42960      4.65284        -0.001913     -0.004092     -0.001885
     -8.85896      1.63075     -1.03920        -0.001078     -0.001242      0.000343
    -13.75051     -1.19339      4.65284        -0.005641     -0.005279      0.005651
     -8.85896     -1.19339      4.65284        -0.012554     -0.041053      0.041664
     -6.41318     -2.60546     -1.03920        -0.024467      0.015138      0.003779
     -8.26147     -0.21868      6.73123         0.005370     -0.033019      0.053354
     -5.81569     -1.63075      1.03920         0.000113      0.004835      0.001534
     -8.26147      2.60546      1.03920        -0.000575      0.013484     -0.002965
     -0.92414     -1.63075      1.03920         0.006181      0.005437     -0.000924
     -5.81569     -4.45488      6.73123        -0.001235      0.007057     -0.001401
     -8.26147     -5.86695      1.03920         0.025246     -0.007803      0.008304
    -10.70724     -1.63075      1.03920        -0.000008      0.003276      0.001131
     -5.46299     -4.22116      1.03920        -0.027808     -0.066746      0.050294
     -7.90876      0.01504      1.03920        -0.002483      0.001039     -0.006311
    -10.35454      4.25125      1.03920         0.014418      0.024790     -0.001002
     -3.01721      0.01504      1.03920        -0.001005      0.004316     -0.001493
     -7.90876     -2.80910      6.73123        -0.012209      0.002672      0.004647
    -10.35454     -4.22116      1.03920        -0.001711     -0.005432      0.000942
     -5.46299      1.42711      6.73123        -0.004915     -0.004358      0.000207
     -3.94135     -4.43984      4.65284        -0.004536      0.000417      0.001231
     -6.38713     -0.20364      4.65284        -0.004323     -0.003953      0.009651
     -3.94135     -1.61570     -1.03920         0.008044      0.032682     -0.003375
     -8.83290     -1.61570     -1.03920        -0.009931      0.003785      0.000267
     -3.94135      4.03257      4.65284         0.002978      0.009190     -0.000396
     -8.83290     -4.43984      4.65284        -0.003550      0.005035     -0.000582
    -11.27868     -0.20364      4.65284        -0.012717     -0.062293      0.073640
     -9.78831     -0.01504      5.74481         0.194958      0.547403     -0.354718
     -7.33732     -1.41207      0.04066         0.009705     -0.011697     -0.030852
     -9.78310      2.82413      0.04066         0.007907     -0.021570     -0.014677
     -2.44578     -1.41207      0.04066        -0.019053     -0.030067     -0.011545
     -7.33732     -4.23621      5.73270        -0.002807     -0.007697     -0.008974
     -9.78310     -5.64828      0.04066        -0.022261      0.009118     -0.024186
     -4.89155     -0.00000      5.73270         0.005573      0.000154     -0.009777
     -9.78310     -2.82413     -0.04066         0.001113      0.011248      0.002344
     -4.89155      2.82414      5.65138         0.001230     -0.007331      0.011866
     -4.89155     -5.64827      5.65138        -0.011607     -0.009568      0.013681
     -7.33732      1.41207     -0.04066         0.007099     -0.009521      0.005930
    -12.22887     -1.41207      5.65138        -0.134136     -0.000083     -0.084123
     -7.33733     -1.41207      5.65138         0.030858     -0.003661     -0.008617
     -4.89155     -2.82413     -0.04066         0.039092     -0.166127     -0.068537
     -2.44577     -4.23621      2.48652         0.000703      0.006052     -0.000482
     -4.89155      0.00000      2.48652        -0.001330     -0.002132     -0.001711
     -7.33733      4.23621      2.48652         0.007254     -0.019957      0.023160
     -7.33732     -1.41207     -3.20552        -0.002695     -0.002411      0.006244
    -12.22888     -4.23621      2.48652        -0.001418     -0.001448      0.000500
     -7.33732     -4.23621      2.48652         0.003289      0.008384     -0.002168
     -9.78310      0.00000      2.48652         0.004415      0.010135      0.024514
     -4.89155     -2.82414      3.20552        -0.001071     -0.000716     -0.004950
     -7.33733      1.41207      3.20552        -0.020147     -0.001584      0.018974
     -7.33732     -7.06034      3.20552        -0.008394     -0.006210      0.018017
     -2.44577      1.41207      3.20552         0.001369     -0.001337     -0.001076
     -7.33732     -1.41207      8.89755         0.001123     -0.000265      0.001310
     -9.78310     -2.82414      3.20552         0.003071      0.001340     -0.003954
    -12.22888      1.41207      3.20552         0.005362      0.004723      0.002574
 -----------------------------------------------------------------------------------
    total drift:                               -0.003330     -0.006395      0.006913
```

## Frequencies at the wave vectors that the supercell holds, in THz

(−0.286, −0.429, −0.143): 1.44 1.75 2.57 2.70 2.91 3.24 3.47 4.26 5.44 6.49 7.72 8.12 9.00 9.18 9.77 10.89 11.91 12.68 14.36 15.45 16.28 16.95 17.71 18.54 19.03 19.44 20.74 21.26 21.45 21.89

Further known sources of error: the phonons' missing dipole–dipole term.
